# Fermi surface and conduction: SiMo3H22, polymorph S6

The nominal charges in SiMo3H22 are Si +4, Mo +6 and H -1.

The Fermi surface of state S6, which stands for 100% of the polymorph at 300 K (VASP, r²SCAN without spin polarisation or U; no spin–orbit coupling; BoltzTraP2; directions are Cartesian; ± is the change on a mesh twice as coarse)
| Quantity at 300 K | Value |
| --- | --- |
| Bands that are partly filled | 5 |
| The widest one's width (eV) | 2.47 |
| States per eV and atom | 0.083 ± 0.007 |
| Mean σ/τ (10¹⁹ S/(m s)) | 4.9 ± 1.1 |
| Unscreened plasma energy along (0.00, 0.00, 1.00) (eV) | under 0.01 |
| Unscreened plasma energy along (0.00, 1.00, 0.00) (eV) | 1.65 ± 0.26 |
| Unscreened plasma energy along (1.00, 0.00, 0.00) (eV) | 2.13 ± 0.18 |
| Root mean square speed (10⁶ m/s) | 0.35 |
| Resistivity times free path, for grains side by side (10⁻¹⁶ Ω m²) | 77 ± 5 |
| Seebeck coefficient with one time between collisions (μV/K) | +6 ± 10 |

Conditions
The crystal conducts over twenty times worse along (0.00, 0.00, 1.00) than across it, so band transport hardly applies that way. Two bands touch within 0.1 eV of the Fermi level. The Fourier series rounds that crossing, which tends to make the density of states too high and the speeds too low.

Wall time and hardware
VASP, r²SCAN, the density and the bands on the dense mesh, with their sums; 52 atoms; 3698 s on 16 CPUs (AMD EPYC)
